# More states and competing phases in DFT: La2GaCu10Si5Sb6

DFT here is VASP in r²SCAN+rVV10.

LaGaCu9Si3, as DFT relaxed it:
Cc; a 14.061, b 8.066, c 8.064, α 90.0, β 124.8, γ 90.0
La 4a 0.748 0.251 0.252
Ga 4a 0.617 0.928 0.942
Si 4a 0.882 0.425 0.710
Si 4a 0.878 0.074 0.058
Si 4a 0.612 0.574 0.292
Cu 4a 0.818 0.870 0.201
Cu 4a 0.814 0.625 0.442
Cu 4a 0.679 0.135 0.802
Cu 4a 0.680 0.377 0.561
Cu 4a 0.995 0.311 0.295
Cu 4a 0.996 0.183 0.703
Cu 4a 0.997 0.046 0.437
Cu 4a 0.993 0.453 0.560
Cu 4a 0.996 0.249 0.001
La has 24 neighbours at 3.26–3.40 Å; Ga has 11 neighbours at 2.42–3.34 Å; Cu has 12 neighbours at 2.39–3.40 Å; Si has 11 or 12 neighbours at 2.39–3.37 Å.

The relaxation of LaGaCu9Si3 on the coarser k-mesh, printed by the script:
step   energy/eV  volume/Å³  force/(eV/Å)  pressure/GPa  cycles
   1    -331.492    382.106        0.1863        -2.424      43
   2  -331.55487    375.503        0.0276         0.068      18

VASP's OSZICAR for LaGaCu9Si3, on the final 5×5×6 k-mesh:
       N       E                     dE             d eps       ncg     rms          rms(c)
DAV:   1     0.321499893603E+04    0.32150E+04   -0.13139E+05 44648   0.473E+03
DAV:   2     0.388555699530E+03   -0.28264E+04   -0.25496E+04 44672   0.834E+02
DAV:   3    -0.299149218972E+03   -0.68770E+03   -0.64144E+03 47168   0.428E+02
DAV:   4    -0.406198207265E+03   -0.10705E+03   -0.92703E+02 50808   0.173E+02
DAV:   5    -0.421881191393E+03   -0.15683E+02   -0.14353E+02 50728   0.660E+01
DAV:   6    -0.425697700361E+03   -0.38165E+01   -0.36172E+01 51072   0.299E+01    0.650E+01
DAV:   7    -0.334685595481E+03    0.91012E+02   -0.73011E+01 40832   0.620E+01    0.483E+01
DAV:   8    -0.332312723371E+03    0.23729E+01   -0.31448E+01 51072   0.294E+01    0.409E+01
DAV:   9    -0.331892990444E+03    0.41973E+00   -0.14472E+01 48360   0.211E+01    0.349E+01
DAV:  10    -0.332523007126E+03   -0.63002E+00   -0.56450E+00 49192   0.145E+01    0.179E+01
DAV:  11    -0.331775230401E+03    0.74778E+00   -0.89336E+00 41224   0.237E+01    0.668E+00
DAV:  12    -0.331962083916E+03   -0.18685E+00   -0.19085E+00 49032   0.858E+00    0.792E+00
DAV:  13    -0.331574936697E+03    0.38715E+00   -0.17959E+00 37568   0.991E+00    0.328E+00
DAV:  14    -0.331581492598E+03   -0.65559E-02   -0.54969E-01 43360   0.750E+00    0.280E+00
DAV:  15    -0.331560789345E+03    0.20703E-01   -0.25651E-01 49840   0.328E+00    0.186E+00
DAV:  16    -0.331576663050E+03   -0.15874E-01   -0.87997E-02 51072   0.181E+00    0.234E+00
DAV:  17    -0.331563824631E+03    0.12838E-01   -0.51471E-02 49096   0.191E+00    0.273E+00
DAV:  18    -0.331566117553E+03   -0.22929E-02   -0.18284E-02 50472   0.755E-01    0.270E+00
DAV:  19    -0.331566566413E+03   -0.44886E-03   -0.56861E-03 51072   0.445E-01    0.280E+00
DAV:  20    -0.331568108203E+03   -0.15418E-02   -0.41168E-03 49720   0.469E-01    0.302E+00
DAV:  21    -0.331571793417E+03   -0.36852E-02   -0.81608E-03 50208   0.632E-01    0.350E+00
DAV:  22    -0.331576306032E+03   -0.45126E-02   -0.89964E-03 48696   0.820E-01    0.382E+00
DAV:  23    -0.331573812287E+03    0.24937E-02   -0.32946E-03 50264   0.477E-01    0.377E+00
DAV:  24    -0.331572976456E+03    0.83583E-03   -0.17279E-03 49240   0.218E-01    0.379E+00
DAV:  25    -0.331573151988E+03   -0.17553E-03   -0.74094E-04 47408   0.168E-01    0.391E+00
DAV:  26    -0.331570958982E+03    0.21930E-02   -0.24097E-03 43856   0.365E-01    0.336E+00
DAV:  27    -0.331568838042E+03    0.21209E-02   -0.33104E-03 49520   0.276E-01    0.268E+00
DAV:  28    -0.331568957341E+03   -0.11930E-03   -0.58969E-04 45888   0.209E-01    0.264E+00
DAV:  29    -0.331568024221E+03    0.93312E-03   -0.94091E-04 47456   0.228E-01    0.230E+00
DAV:  30    -0.331567773259E+03    0.25096E-03   -0.42751E-04 48600   0.117E-01    0.203E+00
DAV:  31    -0.331567787505E+03   -0.14245E-04   -0.13593E-04 41184   0.792E-02    0.195E+00
DAV:  32    -0.331567178307E+03    0.60920E-03   -0.61533E-04 49336   0.215E-01    0.130E+00
DAV:  33    -0.331567226240E+03   -0.47933E-04   -0.10947E-04 39536   0.886E-02    0.120E+00
DAV:  34    -0.331567304577E+03   -0.78337E-04   -0.72652E-05 34456   0.546E-02    0.117E+00
DAV:  35    -0.331567075228E+03    0.22935E-03   -0.15942E-04 37104   0.912E-02    0.694E-01
DAV:  36    -0.331566915105E+03    0.16012E-03   -0.35359E-04 46888   0.122E-01    0.380E-01
DAV:  37    -0.331566927240E+03   -0.12135E-04   -0.54984E-05 28984   0.666E-02    0.327E-01
DAV:  38    -0.331566918100E+03    0.91395E-05   -0.10361E-05 20736   0.382E-02    0.259E-01
DAV:  39    -0.331566913475E+03    0.46248E-05   -0.16481E-04 46160   0.666E-02    0.657E-02
DAV:  40    -0.331566903923E+03    0.95523E-05   -0.18268E-05 22120   0.528E-02    0.893E-02
DAV:  41    -0.331566898544E+03    0.53794E-05   -0.95648E-06 16232   0.415E-02
   1 F= -.33156690E+03 E0= -.33155306E+03  d E =-.276701E-01

GaCu12Si3, as DFT relaxed it:
P4/mmm; a 3.617, b 3.617, c 14.217, α 90.0, β 90.0, γ 90.0
Ga 1a 0.000 0.000 0.000
Cu 1c 0.500 0.500 0.000
Cu 2h 0.500 0.500 0.252
Cu 1d 0.500 0.500 0.500
Cu 4i 0.500 0.000 0.129
Cu 4i 0.500 0.000 0.376
Si 2g 0.000 0.000 0.251
Si 1b 0.000 0.000 0.500
Ga has 12 neighbours at 2.56–2.58 Å; Cu has 12 neighbours at 2.50–2.58 Å; Si has 12 neighbours at 2.50–2.56 Å.

The relaxation of GaCu12Si3 on the coarser k-mesh, printed by the script:
step   energy/eV  volume/Å³  force/(eV/Å)  pressure/GPa  cycles
   1   -164.6509    188.479        0.1604        -2.325      19
   2  -164.67695    185.589        0.0091         0.394      14
   3  -164.67574    185.892        0.0196        -0.098      15
   4  -164.67675    185.977         0.007        -0.072      15

VASP's OSZICAR for GaCu12Si3, on the final 9×9×3 k-mesh:
       N       E                     dE             d eps       ncg     rms          rms(c)
DAV:   1    -0.165747735743E+03   -0.16575E+03   -0.74759E+00  8376   0.340E+01    0.126E+01
DAV:   2    -0.165183310575E+03    0.56443E+00   -0.79047E+00  7248   0.589E+01    0.892E+00
DAV:   3    -0.164819612689E+03    0.36370E+00   -0.31230E+00  7056   0.388E+01    0.356E+00
DAV:   4    -0.164722591575E+03    0.97021E-01   -0.52175E-01  7688   0.158E+01    0.226E+00
DAV:   5    -0.164743420741E+03   -0.20829E-01   -0.25183E-01  8216   0.558E+00    0.236E+00
DAV:   6    -0.164753584389E+03   -0.10164E-01   -0.83886E-02  9088   0.269E+00    0.232E+00
DAV:   7    -0.164753396817E+03    0.18757E-03   -0.20906E-02  9472   0.135E+00    0.213E+00
DAV:   8    -0.164754799536E+03   -0.14027E-02   -0.12986E-02  9056   0.205E+00    0.186E+00
DAV:   9    -0.164762394222E+03   -0.75947E-02   -0.37686E-02  7160   0.361E+00    0.245E+00
DAV:  10    -0.164749248154E+03    0.13146E-01   -0.23255E-02  7248   0.326E+00    0.123E+00
DAV:  11    -0.164748893743E+03    0.35441E-03   -0.79225E-03  8656   0.765E-01    0.830E-01
DAV:  12    -0.164749149670E+03   -0.25593E-03   -0.24401E-03 10544   0.256E-01    0.730E-01
DAV:  13    -0.164749017112E+03    0.13256E-03   -0.29755E-04 10392   0.202E-01    0.588E-01
DAV:  14    -0.164749534775E+03   -0.51766E-03   -0.52725E-04  7520   0.402E-01    0.696E-01
DAV:  15    -0.164749000575E+03    0.53420E-03   -0.29461E-03  7680   0.103E+00    0.680E-01
DAV:  16    -0.164749327111E+03   -0.32654E-03   -0.14083E-03  9892   0.242E-01    0.940E-01
DAV:  17    -0.164749092692E+03    0.23442E-03   -0.27893E-04  7680   0.240E-01    0.740E-01
DAV:  18    -0.164749032635E+03    0.60057E-04   -0.51235E-05  9520   0.496E-02    0.663E-01
DAV:  19    -0.164748917718E+03    0.11492E-03   -0.60098E-05  7592   0.131E-01    0.548E-01
DAV:  20    -0.164748901906E+03    0.15812E-04   -0.28300E-05  7624   0.322E-02    0.528E-01
DAV:  21    -0.164748886501E+03    0.15404E-04   -0.13669E-04  6960   0.145E-01    0.409E-01
DAV:  22    -0.164748795448E+03    0.91054E-04   -0.91475E-05  8160   0.116E-01    0.310E-01
DAV:  23    -0.164748811132E+03   -0.15684E-04   -0.11354E-04  7272   0.805E-02    0.206E-01
DAV:  24    -0.164748706288E+03    0.10484E-03   -0.67118E-05  6832   0.137E-01    0.194E-01
DAV:  25    -0.164748677985E+03    0.28303E-04   -0.37788E-05  7412   0.579E-02    0.233E-01
DAV:  26    -0.164748682186E+03   -0.42009E-05   -0.44594E-05  7772   0.647E-02
   1 F= -.16474868E+03 E0= -.16473765E+03  d E =-.220613E-01

Ga3Cu12Si, as DFT relaxed it:
P4/mmm; a 3.641, b 3.641, c 14.307, α 90.0, β 90.0, γ 90.0
Ga 2g 0.000 0.000 0.247
Ga 1b 0.000 0.000 0.500
Cu 1c 0.500 0.500 0.000
Cu 2h 0.500 0.500 0.247
Cu 1d 0.500 0.500 0.500
Cu 4i 0.500 0.000 0.120
Cu 4i 0.500 0.000 0.373
Si 1a 0.000 0.000 0.000
Ga has 12 neighbours at 2.56–2.57 Å; Cu has 12 neighbours at 2.50–2.57 Å; Si has 12 neighbours at 2.50–2.57 Å.

The relaxation of Ga3Cu12Si on the coarser k-mesh, printed by the script:
step   energy/eV  volume/Å³  force/(eV/Å)  pressure/GPa  cycles
   1  -169.76185    192.274         0.069        -2.307      32
   2   -169.7836    189.262        0.0173         0.318      18
   3  -169.77703    188.723        0.0107          0.68      14
   4  -169.78831    189.705         0.005        -0.359      15
   5   -169.7887    189.302        0.0009         0.294      16
   6   -169.7888    189.486        0.0007         0.136      15
   7   -169.7891    189.645        0.0004        -0.004      19

VASP's OSZICAR for Ga3Cu12Si, on the final 9×9×3 k-mesh:
       N       E                     dE             d eps       ncg     rms          rms(c)
DAV:   1    -0.170313305612E+03   -0.17031E+03   -0.65582E+00  8728   0.218E+01    0.116E+01
DAV:   2    -0.169907703995E+03    0.40560E+00   -0.62920E+00  7688   0.344E+01    0.698E+00
DAV:   3    -0.169732600024E+03    0.17510E+00   -0.21604E+00  7680   0.287E+01    0.397E+00
DAV:   4    -0.169638638939E+03    0.93961E-01   -0.46229E-01  7880   0.145E+01    0.213E+00
DAV:   5    -0.169653929435E+03   -0.15290E-01   -0.18005E-01  9416   0.726E+00    0.264E+00
DAV:   6    -0.169653120313E+03    0.80912E-03   -0.11379E-01  9304   0.405E+00    0.242E+00
DAV:   7    -0.169658037707E+03   -0.49174E-02   -0.55203E-02 12520   0.995E-01    0.276E+00
DAV:   8    -0.169656542455E+03    0.14953E-02   -0.65973E-03 11648   0.986E-01    0.419E+00
DAV:   9    -0.169656267965E+03    0.27449E-03   -0.10172E-02 10152   0.109E+00    0.178E+00
DAV:  10    -0.169655162091E+03    0.11059E-02   -0.39955E-03  9056   0.112E+00    0.644E-01
DAV:  11    -0.169655154014E+03    0.80769E-05   -0.16100E-03 11344   0.269E-01    0.552E-01
DAV:  12    -0.169655125429E+03    0.28586E-04   -0.31139E-04  8776   0.386E-01    0.715E-01
DAV:  13    -0.169654948756E+03    0.17667E-03   -0.48495E-04 11048   0.248E-01    0.544E-01
DAV:  14    -0.169654846655E+03    0.10210E-03   -0.16952E-04  9136   0.237E-01    0.503E-01
DAV:  15    -0.169654758246E+03    0.88409E-04   -0.10883E-04  8920   0.690E-02    0.334E-01
DAV:  16    -0.169654705799E+03    0.52447E-04   -0.14878E-05  7048   0.350E-02    0.231E-01
DAV:  17    -0.169654719589E+03   -0.13790E-04   -0.20121E-05  7344   0.947E-02    0.222E-01
DAV:  18    -0.169654620439E+03    0.99150E-04   -0.25881E-05  7640   0.519E-02    0.650E-02
DAV:  19    -0.169654651789E+03   -0.31350E-04   -0.91957E-06  5496   0.391E-02    0.559E-02
DAV:  20    -0.169654630808E+03    0.20980E-04   -0.21862E-06  5032   0.146E-02    0.190E-02
DAV:  21    -0.169654644483E+03   -0.13675E-04   -0.11794E-06  4872   0.921E-03    0.286E-02
DAV:  22    -0.169654635182E+03    0.93007E-05   -0.61006E-07  4792   0.598E-03    0.423E-03
DAV:  23    -0.169654635658E+03   -0.47507E-06   -0.25281E-07  4712   0.331E-03
   1 F= -.16965464E+03 E0= -.16963857E+03  d E =-.321382E-01

Ga4Cu15Si, as DFT relaxed it:
P4/mmm; a 3.637, b 3.637, c 17.995, α 90.0, β 90.0, γ 90.0
Ga 2g 0.000 0.000 0.197
Ga 2g 0.000 0.000 0.399
Cu 1c 0.500 0.500 0.000
Cu 2h 0.500 0.500 0.197
Cu 2h 0.500 0.500 0.399
Cu 4i 0.500 0.000 0.096
Cu 4i 0.500 0.000 0.298
Cu 2e 0.500 0.000 0.500
Si 1a 0.000 0.000 0.000
Ga has 12 neighbours at 2.57 Å; Cu has 12 neighbours at 2.51–2.57 Å; Si has 12 neighbours at 2.51–2.57 Å.

The relaxation of Ga4Cu15Si on the coarser k-mesh, printed by the script:
step   energy/eV  volume/Å³  force/(eV/Å)  pressure/GPa  cycles
   1  -212.70112     240.77        0.0579        -2.069      25
   2  -212.74027    237.473        0.0322         0.376      22
   3  -212.74023     237.95        0.0055        -0.139      16
   4  -212.74075    237.817        0.0026         0.397      17
   5  -212.74047    237.918        0.0011         0.361      16
   6  -212.74031    237.948        0.0033         0.118      18
   7  -212.74026    237.949        0.0006         0.332      17
   8  -212.73981    237.997         0.015         0.015      16
   9  -212.74016    237.967        0.0027        -0.166      16
  10  -212.74016     237.96        0.0014         0.164      18
  11  -212.74029    237.963        0.0018         0.203      18
  12  -212.74024    237.991        0.0018         0.114      18

VASP's OSZICAR for Ga4Cu15Si, on the final 9×9×2 k-mesh:
       N       E                     dE             d eps       ncg     rms          rms(c)
DAV:   1    -0.214427196010E+03   -0.21443E+03   -0.13773E+01 11096   0.335E+01    0.163E+01
DAV:   2    -0.213253541097E+03    0.11737E+01   -0.13891E+01  9336   0.518E+01    0.103E+01
DAV:   3    -0.212936384520E+03    0.31716E+00   -0.57373E+00  9328   0.398E+01    0.565E+00
DAV:   4    -0.212716425455E+03    0.21996E+00   -0.18079E+00  9944   0.211E+01    0.354E+00
DAV:   5    -0.212693438919E+03    0.22987E-01   -0.48747E-01 10048   0.907E+00    0.264E+00
DAV:   6    -0.212728774843E+03   -0.35336E-01   -0.28624E-01 11624   0.448E+00    0.315E+00
DAV:   7    -0.212734172208E+03   -0.53974E-02   -0.93498E-02 12712   0.197E+00    0.353E+00
DAV:   8    -0.212737881959E+03   -0.37098E-02   -0.16740E-02 13264   0.140E+00    0.464E+00
DAV:   9    -0.212725125211E+03    0.12757E-01   -0.31923E-02 10944   0.406E+00    0.299E+00
DAV:  10    -0.212722066202E+03    0.30590E-02   -0.24025E-02 10784   0.254E+00    0.136E+00
DAV:  11    -0.212723355202E+03   -0.12890E-02   -0.12062E-02 13888   0.450E-01    0.175E+00
DAV:  12    -0.212723841385E+03   -0.48618E-03   -0.31403E-03 10104   0.997E-01    0.191E+00
DAV:  13    -0.212723867684E+03   -0.26299E-04   -0.34304E-03 10096   0.123E+00    0.240E+00
DAV:  14    -0.212724205338E+03   -0.33765E-03   -0.80620E-03  9976   0.153E+00    0.215E+00
DAV:  15    -0.212724812414E+03   -0.60708E-03   -0.33919E-03 13744   0.498E-01    0.227E+00
DAV:  16    -0.212725074253E+03   -0.26184E-03   -0.92384E-04 11904   0.175E-01    0.230E+00
DAV:  17    -0.212725211568E+03   -0.13732E-03   -0.13181E-04 13424   0.751E-02    0.225E+00
DAV:  18    -0.212724937372E+03    0.27420E-03   -0.24672E-05  9384   0.505E-02    0.209E+00
DAV:  19    -0.212722625541E+03    0.23118E-02   -0.18144E-03 10544   0.642E-01    0.148E+00
DAV:  20    -0.212722416976E+03    0.20857E-03   -0.85308E-04 12264   0.165E-01    0.137E+00
DAV:  21    -0.212722523276E+03   -0.10630E-03   -0.80178E-05  9760   0.102E-01    0.136E+00
DAV:  22    -0.212722277429E+03    0.24585E-03   -0.64014E-05  9224   0.133E-01    0.127E+00
DAV:  23    -0.212721892686E+03    0.38474E-03   -0.11549E-04 10032   0.132E-01    0.932E-01
DAV:  24    -0.212721525802E+03    0.36688E-03   -0.17608E-04 11432   0.157E-01    0.600E-01
DAV:  25    -0.212721364232E+03    0.16157E-03   -0.19515E-04 13928   0.102E-01    0.405E-01
DAV:  26    -0.212721291037E+03    0.73196E-04   -0.25189E-05  8656   0.402E-02    0.275E-01
DAV:  27    -0.212721194110E+03    0.96926E-04   -0.58453E-05 11000   0.118E-01    0.136E-01
DAV:  28    -0.212721151116E+03    0.42994E-04   -0.43986E-05 10952   0.496E-02    0.404E-02
DAV:  29    -0.212721142950E+03    0.81655E-05   -0.10018E-05  6664   0.202E-02    0.295E-02
DAV:  30    -0.212721149339E+03   -0.63890E-05   -0.25796E-06  5808   0.136E-02    0.323E-02
DAV:  31    -0.212721137904E+03    0.11435E-04   -0.19007E-06  5696   0.115E-02    0.833E-03
DAV:  32    -0.212721137935E+03   -0.30042E-07   -0.13480E-06  5552   0.879E-03
   1 F= -.21272114E+03 E0= -.21270615E+03  d E =-.299844E-01

Ga2Cu8Si, as DFT relaxed it:
C2/m; a 12.977, b 3.658, c 5.749, α 90.0, β 106.3, γ 90.0
Ga 4i 0.280 0.500 0.354
Cu 4i 0.411 0.000 0.556
Cu 4i 0.177 0.500 0.913
Cu 4i 0.363 0.500 0.817
Cu 4i 0.458 0.500 0.269
Si 2b 0.000 0.500 0.000
Ga has 12 neighbours at 2.49–2.74 Å; Cu has 12 neighbours at 2.49–2.67 Å; Si has 12 neighbours at 2.49–2.56 Å.

The relaxation of Ga2Cu8Si on the coarser k-mesh, printed by the script:
step   energy/eV  volume/Å³  force/(eV/Å)  pressure/GPa  cycles
   1  -115.93993    132.865         0.092        -2.231      25
   2  -115.95786    130.716        0.0191         0.143      15
   3  -115.95808    130.832        0.0072         0.346      14
   4  -115.95713    131.215        0.0162        -0.456      17
   5  -115.95802    130.976        0.0011         0.138      15

VASP's OSZICAR for Ga2Cu8Si, on the final 10×6×6 k-mesh:
       N       E                     dE             d eps       ncg     rms          rms(c)
DAV:   1    -0.116901798955E+03   -0.11690E+03   -0.69896E+00 35610   0.422E+01    0.127E+01
DAV:   2    -0.116379037954E+03    0.52276E+00   -0.75231E+00 30490   0.669E+01    0.890E+00
DAV:   3    -0.115909964953E+03    0.46907E+00   -0.21239E+00 29600   0.399E+01    0.304E+00
DAV:   4    -0.115897776532E+03    0.12188E-01   -0.45805E-01 34872   0.120E+01    0.240E+00
DAV:   5    -0.115918981143E+03   -0.21205E-01   -0.20171E-01 39776   0.353E+00    0.272E+00
DAV:   6    -0.115921591064E+03   -0.26099E-02   -0.27424E-02 45656   0.111E+00    0.339E+00
DAV:   7    -0.115921833142E+03   -0.24208E-03   -0.73122E-03 36832   0.189E+00    0.311E+00
DAV:   8    -0.115922755968E+03   -0.92283E-03   -0.68801E-03 41648   0.173E+00    0.296E+00
DAV:   9    -0.115923140122E+03   -0.38415E-03   -0.30871E-03 40344   0.814E-01    0.275E+00
DAV:  10    -0.115923023868E+03    0.11625E-03   -0.16088E-03 45934   0.289E-01    0.236E+00
DAV:  11    -0.115922690642E+03    0.33323E-03   -0.35102E-04 34266   0.226E-01    0.169E+00
DAV:  12    -0.115922360945E+03    0.32970E-03   -0.15658E-04 30735   0.263E-01    0.129E+00
DAV:  13    -0.115922503506E+03   -0.14256E-03   -0.95899E-05 32908   0.173E-01    0.160E+00
DAV:  14    -0.115922240202E+03    0.26330E-03   -0.69855E-05 31569   0.971E-02    0.120E+00
DAV:  15    -0.115922105620E+03    0.13458E-03   -0.21286E-05 33687   0.284E-02    0.984E-01
DAV:  16    -0.115922090054E+03    0.15566E-04   -0.26892E-06 20122   0.134E-02    0.965E-01
DAV:  17    -0.115921711054E+03    0.37900E-03   -0.10804E-04 32826   0.117E-01    0.241E-01
DAV:  18    -0.115921628684E+03    0.82370E-04   -0.46558E-05 39374   0.574E-02    0.719E-02
DAV:  19    -0.115921623904E+03    0.47804E-05   -0.36889E-06 20952   0.159E-02    0.549E-02
DAV:  20    -0.115921611205E+03    0.12698E-04   -0.51931E-06 19653   0.212E-02    0.517E-02
DAV:  21    -0.115921615553E+03   -0.43476E-05   -0.19837E-06 18812   0.121E-02    0.195E-02
DAV:  22    -0.115921620136E+03   -0.45835E-05   -0.73112E-07 18113   0.693E-03    0.239E-03
DAV:  23    -0.115921621555E+03   -0.14186E-05   -0.35694E-07 17759   0.461E-03
   1 F= -.11592162E+03 E0= -.11591477E+03  d E =-.137091E-01

GaCu4, as DFT relaxed it:
Pnma; a 4.422, b 4.178, c 12.805, α 90.0, β 90.0, γ 90.0
Ga 4c 0.829 0.250 0.898
Cu 4c 0.835 0.250 0.500
Cu 4c 0.828 0.250 0.700
Cu 4c 0.835 0.250 0.101
Cu 4c 0.838 0.250 0.300
Ga has 12 neighbours at 2.54–2.60 Å; Cu has 12 neighbours at 2.54–2.60 Å.

The relaxation of GaCu4 on the coarser k-mesh, printed by the script:
step   energy/eV  volume/Å³  force/(eV/Å)  pressure/GPa  cycles
   1  -214.41787    240.106        0.0733        -2.425      36
   2  -214.45826      236.1        0.0123         0.292      18
   3  -214.45848    236.467        0.0076         0.151      19
   4  -214.45816    236.852         0.003        -0.212      20
   5  -214.45812    236.664        0.0018         0.105      16
   6  -214.52506    236.664        0.0455        -0.195      28
   7  -214.54121    236.222        0.0248         0.187      14
   8   -214.5413    236.489         0.006         0.404      17
   9  -214.51868    238.917        0.1125        -1.285      15
  10   -214.5405     236.92        0.0076        -0.509      15
  11  -214.44714    236.489        0.0514        -0.102      29
  12  -214.45852    236.321        0.0123          0.13      13
  13  -214.45847    236.525        0.0093         0.092      14
  14  -214.45865     236.69        0.0031          0.31      14
  15   -214.4295    239.243        0.0969        -1.295      13
  16  -214.45725    236.975        0.0087        -0.395      13
  17  -214.45804    236.814        0.0021        -0.066      15
  18  -214.52407    236.814        0.0427         0.064      19
  19  -214.54031    236.755         0.025        -0.188      13
  20  -214.54148     236.43        0.0054         0.273      15
  21  -214.54122    236.675        0.0036        -0.342      14
  22  -214.54129    236.539        0.0018        -0.041      15

VASP's OSZICAR for GaCu4, on the final 8×8×3 k-mesh:
       N       E                     dE             d eps       ncg     rms          rms(c)
DAV:   1    -0.216166240958E+03   -0.21617E+03   -0.10440E+01 19950   0.371E+01    0.162E+01
DAV:   2    -0.215258919375E+03    0.90732E+00   -0.10624E+01 17985   0.587E+01    0.115E+01
DAV:   3    -0.214664321231E+03    0.59460E+00   -0.46165E+00 17790   0.366E+01    0.447E+00
DAV:   4    -0.214505819104E+03    0.15850E+00   -0.66849E-01 18705   0.154E+01    0.309E+00
DAV:   5    -0.214570399766E+03   -0.64581E-01   -0.37927E-01 23025   0.585E+00    0.457E+00
DAV:   6    -0.214581863446E+03   -0.11464E-01   -0.17506E-01 18555   0.309E+00    0.500E+00
DAV:   7    -0.214568137323E+03    0.13726E-01   -0.14017E-01 18465   0.756E+00    0.453E+00
DAV:   8    -0.214569669375E+03   -0.15321E-02   -0.57905E-02 22470   0.278E+00    0.415E+00
DAV:   9    -0.214561631968E+03    0.80374E-02   -0.15022E-02 17895   0.189E+00    0.374E+00
DAV:  10    -0.214565915590E+03   -0.42836E-02   -0.46249E-03 19680   0.708E-01    0.444E+00
DAV:  11    -0.214558847098E+03    0.70685E-02   -0.10896E-02 17820   0.115E+00    0.296E+00
DAV:  12    -0.214557692345E+03    0.11548E-02   -0.31934E-03 19680   0.437E-01    0.231E+00
DAV:  13    -0.214557362427E+03    0.32992E-03   -0.70756E-04 20295   0.278E-01    0.196E+00
DAV:  14    -0.214557327077E+03    0.35350E-04   -0.13470E-03 17790   0.451E-01    0.128E+00
DAV:  15    -0.214557155878E+03    0.17120E-03   -0.16648E-04 17145   0.133E-01    0.136E+00
DAV:  16    -0.214556657915E+03    0.49796E-03   -0.62781E-05 19785   0.430E-02    0.805E-01
DAV:  17    -0.214556216439E+03    0.44148E-03   -0.45839E-04 17250   0.222E-01    0.450E-01
DAV:  18    -0.214556047444E+03    0.16900E-03   -0.17841E-04 21915   0.640E-02    0.175E-01
DAV:  19    -0.214556007837E+03    0.39607E-04   -0.70506E-06 12375   0.240E-02    0.109E-01
DAV:  20    -0.214555979508E+03    0.28329E-04   -0.48228E-05 15660   0.800E-02    0.179E-02
DAV:  21    -0.214555985868E+03   -0.63599E-05   -0.40829E-06  9675   0.109E-02    0.257E-02
DAV:  22    -0.214555975757E+03    0.10111E-04   -0.17101E-06  8790   0.107E-02    0.604E-03
DAV:  23    -0.214555975906E+03   -0.14969E-06   -0.12718E-06  8700   0.708E-03
   1 F= -.21455598E+03 E0= -.21454215E+03  d E =-.276443E-01

Ga3Cu8, as DFT relaxed it:
C2/m; a 8.239, b 3.605, c 9.225, α 90.0, β 104.1, γ 90.0
Ga 2a 0.000 0.000 0.000
Ga 4i 0.901 0.000 0.358
Cu 4i 0.725 0.000 0.088
Cu 4i 0.546 0.000 0.818
Cu 4i 0.820 0.000 0.729
Cu 4i 0.634 0.000 0.453
Ga has 12 neighbours at 2.53–2.73 Å; Cu has 12 neighbours at 2.53–2.63 Å.

The relaxation of Ga3Cu8 on the coarser k-mesh, printed by the script:
step   energy/eV  volume/Å³  force/(eV/Å)  pressure/GPa  cycles
   1  -118.46456    134.568        0.0585         -2.09      25
   2  -118.48258    132.464        0.0175          0.91      13
   3  -118.48507    132.885        0.0076        -0.107      14
   4  -118.48597    132.932        0.0028        -0.285      25
   5  -118.48623    132.678        0.0027          0.14      18
   6  -118.48619    132.761        0.0007         0.177      14
   7  -118.47997    133.824        0.0149        -1.142      17
   8  -118.48598    132.883        0.0013        -0.053      13

VASP's OSZICAR for Ga3Cu8, on the final 10×8×4 k-mesh:
       N       E                     dE             d eps       ncg     rms          rms(c)
DAV:   1    -0.119386500387E+03   -0.11939E+03   -0.66934E+00 34064   0.390E+01    0.127E+01
DAV:   2    -0.118867595914E+03    0.51890E+00   -0.67839E+00 28744   0.591E+01    0.869E+00
DAV:   3    -0.118476558186E+03    0.39104E+00   -0.20053E+00 27896   0.375E+01    0.329E+00
DAV:   4    -0.118434564528E+03    0.41994E-01   -0.40293E-01 32544   0.134E+01    0.251E+00
DAV:   5    -0.118465267475E+03   -0.30703E-01   -0.23811E-01 41640   0.425E+00    0.337E+00
DAV:   6    -0.118469227732E+03   -0.39603E-02   -0.61417E-02 32848   0.319E+00    0.513E+00
DAV:   7    -0.118465960397E+03    0.32673E-02   -0.60949E-02 34968   0.447E+00    0.294E+00
DAV:   8    -0.118467887505E+03   -0.19271E-02   -0.23867E-02 35528   0.990E-01    0.298E+00
DAV:   9    -0.118469904897E+03   -0.20174E-02   -0.30890E-03 31728   0.116E+00    0.386E+00
DAV:  10    -0.118466589821E+03    0.33151E-02   -0.38698E-03 29704   0.160E+00    0.238E+00
DAV:  11    -0.118465438203E+03    0.11516E-02   -0.34166E-03 37672   0.909E-01    0.112E+00
DAV:  12    -0.118465296613E+03    0.14159E-03   -0.94474E-04 34448   0.184E-01    0.944E-01
DAV:  13    -0.118464802192E+03    0.49442E-03   -0.10141E-04 32112   0.115E-01    0.364E-01
DAV:  14    -0.118464965636E+03   -0.16344E-03   -0.16295E-04 31200   0.262E-01    0.783E-01
DAV:  15    -0.118464647575E+03    0.31806E-03   -0.23123E-04 28920   0.133E-01    0.250E-01
DAV:  16    -0.118464657983E+03   -0.10408E-04   -0.24978E-05 27816   0.549E-02    0.266E-01
DAV:  17    -0.118464609235E+03    0.48749E-04   -0.21202E-05 26368   0.423E-02    0.150E-01
DAV:  18    -0.118464549377E+03    0.59857E-04   -0.28506E-05 28472   0.728E-02    0.359E-02
DAV:  19    -0.118464538213E+03    0.11165E-04   -0.23927E-05 29680   0.302E-02    0.139E-02
DAV:  20    -0.118464539216E+03   -0.10037E-05   -0.30290E-06 16320   0.193E-02
   1 F= -.11846454E+03 E0= -.11845711E+03  d E =-.148543E-01

Ga3Cu7, as DFT relaxed it:
P-1; a 6.338, b 8.649, c 9.534, α 72.1, β 82.0, γ 89.0
Ga 2i 0.792 0.528 0.945
Ga 2i 0.623 0.996 0.632
Ga 2i 0.925 0.281 0.513
Ga 2i 0.146 0.260 0.813
Ga 2i 0.309 0.833 0.099
Ga 2i 0.513 0.618 0.624
Cu 1a 0.000 0.000 0.000
Cu 1b 0.000 0.000 0.500
Cu 2i 0.316 0.137 0.053
Cu 2i 0.842 0.445 0.708
Cu 2i 0.152 0.559 0.780
Cu 2i 0.454 0.699 0.861
Cu 2i 0.284 0.156 0.564
Cu 2i 0.354 0.008 0.834
Cu 2i 0.262 0.852 0.655
Cu 2i 0.553 0.292 0.652
Cu 2i 0.841 0.754 0.713
Cu 2i 0.039 0.970 0.254
Cu 2i 0.779 0.549 0.440
Cu 2i 0.473 0.404 0.869
Cu 2i 0.064 0.754 0.923
Ga has 9 to 11 neighbours at 2.41–2.90 Å; Cu has 11 to 13 neighbours at 2.40–2.81 Å.

The relaxation of Ga3Cu7 on the coarser k-mesh, printed by the script:
step   energy/eV  volume/Å³  force/(eV/Å)  pressure/GPa  cycles
   1  -431.45604    498.963        0.1537        -1.784      35
   2  -431.53403    492.331        0.0284         0.038      24

VASP's OSZICAR for Ga3Cu7, on the final 6×4×4 k-mesh:
       N       E                     dE             d eps       ncg     rms          rms(c)
DAV:   1    -0.431596429809E+03   -0.43160E+03   -0.12102E-04 31760   0.320E-02    0.645E-02
DAV:   2    -0.431596426174E+03    0.36347E-05   -0.11320E-05 22016   0.696E-02    0.598E-02
DAV:   3    -0.431596430745E+03   -0.45713E-05   -0.88811E-06 23200   0.153E-02    0.556E-02
DAV:   4    -0.431596472645E+03   -0.41900E-04   -0.10382E-05 21984   0.369E-02    0.132E-02
DAV:   5    -0.431596472009E+03    0.63576E-06   -0.43550E-06 21096   0.353E-02
   1 F= -.43159647E+03 E0= -.43157500E+03  d E =-.429405E-01

Cu10Si3, as DFT relaxed it:
P63; a 6.927, b 6.927, c 7.337, α 90.0, β 90.0, γ 120.0
Cu 2b 0.333 0.667 0.101
Cu 6c 0.323 0.350 0.931
Cu 2a 0.000 0.000 0.806
Cu 2b 0.333 0.667 0.758
Cu 6c 0.704 0.679 0.093
Cu 2b 0.667 0.333 0.928
Si 6c 0.979 0.328 0.762
Cu has 11 or 12 neighbours at 2.37–3.00 Å; Si has 12 neighbours at 2.37–2.76 Å.

The relaxation of Cu10Si3 on the coarser k-mesh, printed by the script:
step   energy/eV  volume/Å³  force/(eV/Å)  pressure/GPa  cycles
   1  -264.65142    307.217        0.1327        -1.817      12
   2  -264.68806     303.93        0.0338        -0.149      14
   3  -264.68852    303.503        0.0098          0.76      15
   4  -264.68734    304.176        0.0252         0.474      15
   5  -264.68518    305.288        0.0075        -0.503      16
   6   -264.6872    304.711        0.0039         0.287      16
   7  -264.68715    304.924        0.0016        -0.154      15

VASP's OSZICAR for Cu10Si3, on the final 6×6×5 k-mesh:
       N       E                     dE             d eps       ncg     rms          rms(c)
DAV:   1    -0.266242878561E+03   -0.26624E+03   -0.13171E+01  8976   0.306E+01    0.169E+01
DAV:   2    -0.265027382169E+03    0.12155E+01   -0.14955E+01  7752   0.504E+01    0.950E+00
DAV:   3    -0.264694572829E+03    0.33281E+00   -0.32325E+00  7712   0.321E+01    0.399E+00
DAV:   4    -0.264624018875E+03    0.70554E-01   -0.29805E-01  8224   0.112E+01    0.208E+00
DAV:   5    -0.264633977134E+03   -0.99583E-02   -0.14095E-01 10352   0.248E+00    0.143E+00
DAV:   6    -0.264635970524E+03   -0.19934E-02   -0.18920E-02  8128   0.219E+00    0.893E-01
DAV:   7    -0.264634426018E+03    0.15445E-02   -0.92177E-03  7856   0.201E+00    0.594E-01
DAV:   8    -0.264634052047E+03    0.37397E-03   -0.42556E-03  8016   0.842E-01    0.316E-01
DAV:   9    -0.264634322224E+03   -0.27018E-03   -0.26571E-03 13224   0.233E-01    0.260E-01
DAV:  10    -0.264634317835E+03    0.43892E-05   -0.11765E-04  8224   0.146E-01    0.201E-01
DAV:  11    -0.264634293403E+03    0.24432E-04   -0.77864E-05  7752   0.107E-01    0.115E-01
DAV:  12    -0.264634281176E+03    0.12227E-04   -0.19669E-05  5152   0.496E-02    0.461E-02
DAV:  13    -0.264634279110E+03    0.20661E-05   -0.85429E-06  4368   0.234E-02
   1 F= -.26463428E+03 E0= -.26461820E+03  d E =-.321677E-01

Cu7Si2, as DFT relaxed it:
P-3m1; a 4.014, b 4.014, c 7.410, α 90.0, β 90.0, γ 120.0
Si 2d 0.333 0.667 0.778
Cu 2d 0.333 0.667 0.117
Cu 2d 0.333 0.667 0.455
Cu 2c 0.000 0.000 0.329
Cu 1a 0.000 0.000 0.000
Cu has 8 to 14 neighbours at 2.39–2.90 Å; Si has 11 neighbours at 2.39–2.84 Å.

The relaxation of Cu7Si2 on the coarser k-mesh, printed by the script:
step  energy/eV  volume/Å³  force/(eV/Å)  pressure/GPa  cycles
   1  -91.52548    104.597        0.0383        -1.811      12
   2  -91.53257    103.412        0.0033         0.034      14

VASP's OSZICAR for Cu7Si2, on the final 10×10×5 k-mesh:
       N       E                     dE             d eps       ncg     rms          rms(c)
DAV:   1    -0.936214470127E+02   -0.93621E+02   -0.75440E+00  9144   0.867E+01    0.174E+01
DAV:   2    -0.929449196600E+02    0.67653E+00   -0.13157E+01  8544   0.107E+02    0.137E+01
DAV:   3    -0.914080056286E+02    0.15369E+01   -0.29177E+00  8352   0.611E+01    0.281E+00
DAV:   4    -0.915080353682E+02   -0.10003E+00   -0.12944E+00  8256   0.147E+01    0.230E+00
DAV:   5    -0.915213446453E+02   -0.13309E-01   -0.15512E-01  8808   0.473E+00    0.144E+00
DAV:   6    -0.915236409728E+02   -0.22963E-02   -0.22890E-02  8520   0.325E+00    0.131E+00
DAV:   7    -0.915225028247E+02    0.11381E-02   -0.10652E-02  8528   0.321E+00    0.507E-01
DAV:   8    -0.915224398861E+02    0.62939E-04   -0.33676E-03  8592   0.154E+00    0.386E-01
DAV:   9    -0.915224478533E+02   -0.79672E-05   -0.15632E-03 11072   0.488E-01    0.216E-01
DAV:  10    -0.915224357366E+02    0.12117E-04   -0.24638E-04  8712   0.219E-01    0.145E-01
DAV:  11    -0.915224132553E+02    0.22481E-04   -0.55912E-05 10728   0.137E-01    0.545E-02
DAV:  12    -0.915224140370E+02   -0.78174E-06   -0.11958E-05  5848   0.325E-02
   1 F= -.91522414E+02 E0= -.91517118E+02  d E =-.105928E-01

Cu11Sb3, as DFT relaxed it:
Amm2; a 4.237, b 19.132, c 4.765, α 90.0, β 90.0, γ 90.0
Cu 2a 0.000 0.000 0.200
Cu 4d 0.000 0.426 0.149
Cu 4d 0.000 0.286 0.160
Cu 4e 0.500 0.427 0.848
Cu 4e 0.500 0.280 0.847
Cu 4e 0.500 0.352 0.299
Sb 2b 0.500 0.000 0.833
Sb 4d 0.000 0.354 0.660
Cu has 12 neighbours at 2.53–2.98 Å; Sb has 12 neighbours at 2.68–2.84 Å.

The relaxation of Cu11Sb3 on the coarser k-mesh, printed by the script:
step   energy/eV  volume/Å³  force/(eV/Å)  pressure/GPa  cycles
   1  -190.84916    196.062        0.1161        -2.251      12
   2  -190.87607    192.519        0.0164         0.204      13
   3  -190.87694    192.758        0.0026         0.133      14
   4  -190.87695     193.13        0.0088         0.042      15

VASP's OSZICAR for Cu11Sb3, on the final 8×7×4 k-mesh:
       N       E                     dE             d eps       ncg     rms          rms(c)
DAV:   1    -0.191332958671E+03   -0.19133E+03   -0.47627E+00 29440   0.246E+01    0.747E+00
DAV:   2    -0.191044947506E+03    0.28801E+00   -0.44791E+00 24416   0.321E+01    0.514E+00
DAV:   3    -0.190937585277E+03    0.10736E+00   -0.10632E+00 24944   0.205E+01    0.182E+00
DAV:   4    -0.190923672766E+03    0.13913E-01   -0.11417E-01 25048   0.760E+00    0.909E-01
DAV:   5    -0.190928384848E+03   -0.47121E-02   -0.50210E-02 27240   0.206E+00    0.564E-01
DAV:   6    -0.190929093265E+03   -0.70842E-03   -0.50640E-03 27040   0.111E+00    0.349E-01
DAV:   7    -0.190929220965E+03   -0.12770E-03   -0.19049E-03 25992   0.832E-01    0.249E-01
DAV:   8    -0.190929237508E+03   -0.16543E-04   -0.11399E-03 26368   0.588E-01    0.114E-01
DAV:   9    -0.190929270262E+03   -0.32754E-04   -0.56424E-04 28120   0.272E-01    0.494E-02
DAV:  10    -0.190929277323E+03   -0.70612E-05   -0.91766E-05 26128   0.119E-01    0.357E-02
DAV:  11    -0.190929275481E+03    0.18413E-05   -0.50518E-06 10912   0.601E-02
   1 F= -.19092928E+03 E0= -.19092425E+03  d E =-.100478E-01

Sb, as DFT relaxed it:
R-3m; a 4.335, b 4.335, c 11.390, α 90.0, β 90.0, γ 120.0
Sb 6c 0.000 0.000 0.733
Sb has 6 neighbours at 2.92–3.39 Å.

The relaxation of Sb on the coarser k-mesh, printed by the script:
step  energy/eV  volume/Å³  force/(eV/Å)  pressure/GPa  cycles
   1  -50.66939     62.534        0.0148        -0.148      10
   2  -50.66781      61.29        0.0093         0.607       9
   3  -50.66974     62.091        0.0198         0.028      12
   4  -50.65964     62.091         0.086        -0.042      10
   5  -50.65835     60.854        0.0974         0.698       9
   6  -50.66031     61.625        0.0182         0.096      10
   7  -50.66063     61.627        0.0001         0.216       9
   8  -50.66037     61.971        0.0112        -0.228      13
   9  -50.66061     61.793        0.0005        -0.081      10

VASP's OSZICAR for Sb, on the final 9×11×9 k-mesh:
       N       E                     dE             d eps       ncg     rms          rms(c)
DAV:   1    -0.506499846395E+02   -0.50650E+02   -0.65713E-01 42632   0.145E+01    0.457E-01
DAV:   2    -0.506576911197E+02   -0.77065E-02   -0.39731E-02 47916   0.230E+00    0.373E-01
DAV:   3    -0.506608853613E+02   -0.31942E-02   -0.52453E-03 42016   0.774E-01    0.585E-02
DAV:   4    -0.506609696125E+02   -0.84251E-04   -0.60408E-04 47612   0.326E-01    0.390E-02
DAV:   5    -0.506609642419E+02    0.53706E-05   -0.88215E-05 46548   0.212E-01    0.809E-03
DAV:   6    -0.506609698585E+02   -0.56166E-05   -0.45723E-06 26668   0.535E-02    0.606E-03
DAV:   7    -0.506609671175E+02    0.27410E-05   -0.19093E-06 26720   0.253E-02    0.192E-03
DAV:   8    -0.506609680657E+02   -0.94823E-06   -0.31461E-07 20300   0.292E-02    0.783E-04
DAV:   9    -0.506609679885E+02    0.77173E-07   -0.19414E-07 18544   0.116E-02
   1 F= -.50660968E+02 E0= -.50660613E+02  d E =-.710953E-03
